# A search for the first reaction for F1-1: MnSn4HN3

Its self-consistent runs, the preliminary ones and those for corrections included. Energies and band edges depend on the cutoff and k-points, and different programs and functionals share no zero
| Program | Functional | Cutoff (eV) | Cell | Å³/atom | k-points | Energy (eV) | Pressure (GPa) | Largest force (eV/Å) |
| --- | --- | --- | --- | --- | --- | --- | --- | --- |
| VASP | r2scan+rvv10 (spin) | 500 | N4 | 22.291 | 15 | −36.05273 |  | 0.8849 |
| VASP | r2scan+rvv10 | 600 | N4 | 20.298 | 9 | −36.10098 | 0.019 | 0.0264 |
| VASP | r2scan+rvv10 | 600 | N4 | 20.020 | 9 | −36.10134 | 0.048 | 0.0305 |
| VASP | r2scan+rvv10 | 600 | N4 | 20.020 | 39 | −36.10165 | −0.016 | 0.0299 |
| VASP | r2scan+rvv10 (spin) | 500 | H12N4 | 7.914 | 8 | −82.50638 |  | 0.1259 |
| VASP | r2scan+rvv10 | 600 | H12N4 | 7.282 | 6 | −82.60072 | −0.082 | 0.0177 |
| VASP | r2scan+rvv10 | 600 | H12N4 | 7.282 | 22 | −82.60153 | −0.387 | 0.0177 |
| VASP | r2scan+rvv10 (spin) | 500 | Mn1N1 | 9.319 | 16 | −26.23013 |  | 0.0000 |
| VASP | r2scan+rvv10 (spin) | 600 | Mn1N1 | 9.189 | 47 | −26.25809 | 0.049 | 0.0000 |
| VASP | r2scan+rvv10 (spin) | 500 | Mn2N2 | 9.189 | 144 | −52.73777 |  | 0.0000 |
| VASP | r2scan+rvv10 (spin) | 500 | Mn1N1 | 9.189 | 104 | −26.24740 |  | 0.0000 |
| VASP | r2scan+rvv10 (spin) | 500 | Mn1N1 | 9.189 | 84 | −26.24663 |  | 0.0000 |
| VASP | r2scan+rvv10 (spin) | 500 | Mn2N2 | 9.189 | 144 | −51.90851 |  | 0.0000 |
| VASP | r2scan+rvv10 (spin) | 500 | Mn4N4 | 9.189 | 89 | −105.03354 |  | 0.0000 |
| VASP | r2scan+rvv10 (spin) | 500 | Mn1N1 | 9.189 | 119 | −26.24878 |  | 0.0000 |
| VASP | r2scan+rvv10 (spin) | 500 | Mn4N4 | 9.189 | 98 | −104.74776 |  | 0.8227 |
| VASP | r2scan+rvv10 (spin) | 600 | Mn2N2 | 9.164 | 30 | −52.77361 | −0.189 | 0.0000 |
| VASP | r2scan+rvv10 (spin) | 600 | Mn2N2 | 9.164 | 275 | −52.75892 | −0.918 | 0.0000 |
| VASP | r2scan+rvv10 | 600 | O1H2 | 650.000 | 1 | −15.06425 | −0.002 | 0.0013 |
| VASP | r2scan+rvv10 | 600 | O1H2 | 650.000 | 1 | −15.06426 | −0.002 | 0.0012 |
| VASP | r2scan+rvv10 (spin) | 500 | H24O12 | 7.553 | 6 | −189.25167 |  | 0.1471 |
| VASP | r2scan+rvv10 | 600 | H24O12 | 7.623 | 6 | −189.36404 | 0.038 | 0.0118 |
| VASP | r2scan+rvv10 | 600 | H24O12 | 7.623 | 16 | −189.36341 | −0.243 | 0.0126 |
| VASP | r2scan+rvv10 (spin) | 500 | H24O12 | 7.799 | 6 | −189.14530 |  | 0.1302 |
| VASP | r2scan+rvv10 | 600 | H24O12 | 7.701 | 6 | −189.29032 | 0.011 | 0.0062 |
| VASP | r2scan+rvv10 | 600 | H24O12 | 7.701 | 18 | −189.29003 | −0.193 | 0.0065 |
| VASP | r2scan+rvv10 (spin) | 500 | H8O4 | 6.227 | 12 | −63.04217 |  | 0.1829 |
| VASP | r2scan+rvv10 | 600 | H8O4 | 6.064 | 12 | −63.09340 | 0.126 | 0.0226 |
| VASP | r2scan+rvv10 | 600 | H8O4 | 6.064 | 40 | −63.09294 | −0.169 | 0.0225 |
| VASP | r2scan+rvv10 (spin) | 500 | Sn2O4 | 12.091 | 15 | −83.33456 |  | 0.0493 |
| VASP | r2scan+rvv10 | 600 | Sn2O4 | 12.022 | 12 | −83.33614 | −0.017 | 0.0026 |
| VASP | r2scan+rvv10 | 600 | Sn2O4 | 12.022 | 42 | −83.34061 | 0.068 | 0.0047 |
| VASP | r2scan+rvv10 (spin) | 500 | H12N4 | 7.139 | 16 | −82.50115 |  | 0.1268 |
| VASP | r2scan+rvv10 | 600 | H12N4 | 6.924 | 10 | −82.57303 | −0.030 | 0.0196 |
| VASP | r2scan+rvv10 | 600 | H12N4 | 6.924 | 48 | −82.57322 | −0.315 | 0.0191 |
| VASP | r2scan+rvv10 (spin) | 500 | Sn6N8 | 13.177 | 4 | −217.73994 |  | 0.0009 |
| VASP | r2scan+rvv10 | 600 | Sn6N8 | 13.102 | 4 | −217.76722 | 0.068 | 0.0017 |
| VASP | r2scan+rvv10 | 600 | Sn6N8 | 13.102 | 10 | −217.82065 | 0.183 | 0.0063 |
| VASP | r2scan+rvv10 (spin) | 500 | Sn12O24 | 12.013 | 6 | −499.65001 |  | 0.0406 |
| VASP | r2scan+rvv10 | 600 | Sn12O24 | 11.934 | 6 | −499.66321 | 0.078 | 0.0116 |
| VASP | r2scan+rvv10 | 600 | Sn12O24 | 11.934 | 18 | −499.67825 | 0.048 | 0.0098 |
| VASP | r2scan+rvv10 (spin) | 500 | Mn5N4O1 | 9.668 | 14 | −130.41259 |  | 0.2662 |
| VASP | r2scan+rvv10 (spin) | 600 | Mn5N4O1 | 9.445 | 21 | −130.36823 | 0.080 | 0.0308 |
| VASP | r2scan+rvv10 (spin) | 500 | Mn5N4O1 | 9.445 | 59 | −129.89034 |  | 0.7379 |
| VASP | r2scan+rvv10 (spin) | 500 | Mn5N4O1 | 9.445 | 59 | −130.37757 |  | 0.1013 |
| VASP | r2scan+rvv10 (spin) | 500 | Mn5N4O1 | 9.445 | 59 | −130.11490 |  | 0.6969 |
| VASP | r2scan+rvv10 (spin) | 500 | Mn5N4O1 | 9.445 | 59 | −130.72122 |  | 0.7273 |
| VASP | r2scan+rvv10 (spin) | 500 | Mn10N8O2 | 9.445 | 48 | −258.64231 |  | 0.6827 |
| VASP | r2scan+rvv10 (spin) | 500 | Mn5N4O1 | 9.445 | 59 | −130.55419 |  | 0.4381 |
| VASP | r2scan+rvv10 (spin) | 500 | Mn10N8O2 | 9.445 | 41 | −261.82094 |  | 0.3534 |
| VASP | r2scan+rvv10 (spin) | 500 | Mn5N4O1 | 9.445 | 59 | −129.93835 |  | 0.8490 |
| VASP | r2scan+rvv10 (spin) | 500 | Mn10N8O2 | 9.445 | 46 | −260.24548 |  | 0.8682 |
| VASP | r2scan+rvv10 (spin) | 500 | Mn10N8O2 | 9.445 | 41 | −260.23368 |  | 0.5258 |
| VASP | r2scan+rvv10 (spin) | 500 | Mn10N8O2 | 9.445 | 46 | −259.69297 |  | 0.7200 |
| VASP | r2scan+rvv10 (spin) | 600 | Mn10N8O2 | 9.447 | 15 | −261.96635 | 0.054 | 0.0347 |
| VASP | r2scan+rvv10 (spin) | 600 | Mn10N8O2 | 9.447 | 60 | −261.94750 | −0.289 | 0.0851 |
| VASP | r2scan+rvv10 (spin) | 500 | Mn1H1N1O1 | 8.767 | 28 | −38.54319 |  | 0.1373 |
| VASP | r2scan+rvv10 (spin) | 600 | Mn1H1N1O1 | 8.678 | 16 | −38.56204 | −0.045 | 0.0124 |
| VASP | r2scan+rvv10 | 500 | Mn1H1N1O1 | 8.678 | 16 | −36.42318 |  | 0.9578 |
| VASP | r2scan+rvv10 (spin) | 500 | Mn1H1N1O1 | 8.678 | 16 | −38.54237 |  | 0.0426 |
| VASP | r2scan+rvv10 (spin) | 500 | Mn2H2N2O2 | 8.678 | 20 | −77.04349 |  | 0.1637 |
| VASP | r2scan+rvv10 (spin) | 500 | Mn2H2N2O2 | 8.679 | 16 | −77.09170 |  | 0.0547 |
| VASP | r2scan+rvv10 (spin) | 500 | Mn1H1N1O1 | 8.678 | 28 | −38.54472 |  | 0.0420 |
| VASP | r2scan+rvv10 (spin) | 500 | Mn2H2N2O2 | 8.678 | 31 | −77.05142 |  | 0.1735 |
| VASP | r2scan+rvv10 (spin) | 500 | Mn1H1N1O1 | 8.678 | 28 | −38.54533 |  | 0.0414 |
| VASP | r2scan+rvv10 (spin) | 500 | Mn4H4N4O4 | 8.679 | 8 | −154.18086 |  | 0.0592 |
| VASP | r2scan+rvv10 (spin) | 600 | Mn1H1N1O1 | 8.678 | 58 | −38.56412 | −0.079 | 0.0088 |
| VASP | r2scan+rvv10 | 600 | N1H3 | 487.500 | 1 | −20.19734 | −0.005 | 0.0048 |
| VASP | r2scan+rvv10 | 600 | N1H3 | 487.500 | 1 | −20.19734 | −0.005 | 0.0049 |
